# Phonons of TiBr4 in DFT: NaTi3Al3Br4Cl18

Calculated with VASP (r²SCAN+rVV10) and phonopy.

## The displacements

| Run | Atom | Displacement (Å) | Energy above the undisplaced cell (meV) | Restoring force over displacement (eV/Å²) | Electronic steps |
| --- | --- | --- | --- | --- | --- |
| 1 | Ti 1 | −0.0095 −0.0176 0.0000 | 2.43 | 13.077 | 10 |
| 2 | Ti 1 | −0.0002 0.0000 0.0200 | 2.26 | 10.877 | 10 |
| 3 | Br 13 | 0.0200 −0.0000 −0.0000 | 1.09 | 5.101 | 10 |
| 4 | Br 13 | −0.0002 0.0000 0.0200 | 0.98 | 6.048 | 10 |
| 5 | Br 13 | −0.0095 −0.0176 0.0000 | 1.12 | 4.815 | 10 |
| 6 | Br 37 | 0.0200 −0.0000 −0.0000 | 1.48 | 6.253 | 10 |
| 7 | Br 37 | −0.0002 0.0000 0.0200 | 0.64 | 3.449 | 10 |
| 8 | Br 37 | −0.0095 −0.0176 0.0000 | 1.94 | 9.577 | 11 |
| 9 | Ti 1 | 0.0095 0.0176 −0.0000 | 2.83 | 12.443 | 10 |
| 10 | Br 13 | −0.0200 0.0000 0.0000 | 1.15 | 5.194 | 10 |
| 11 | Br 13 | 0.0002 0.0000 −0.0200 | 1.57 | 5.832 | 10 |
| 12 | Br 13 | 0.0095 0.0176 −0.0000 | 0.94 | 4.635 | 10 |
| 13 | Br 37 | −0.0200 0.0000 0.0000 | 1.15 | 6.061 | 10 |
| 14 | Br 37 | 0.0002 0.0000 −0.0200 | 0.91 | 3.389 | 10 |
| 15 | Br 37 | 0.0095 0.0176 −0.0000 | 2.22 | 10.278 | 10 |
| 16 | Ti 1 | 0.0002 0.0000 −0.0200 | 2.26 | 10.877 | 11 |

## The run that the report quotes

```
DAV:   4    -0.886371320906E+03   -0.27723E-01   -0.14097E-01  1120   0.136E+00    0.328E-01
DAV:   5    -0.886371696450E+03   -0.37554E-03   -0.16126E-02  1104   0.857E-01    0.168E-01
DAV:   6    -0.886371504970E+03    0.19148E-03   -0.32931E-03  1104   0.333E-01    0.789E-02
DAV:   7    -0.886371609695E+03   -0.10473E-03   -0.13181E-03  1088   0.126E-01    0.255E-02
DAV:   8    -0.886371622337E+03   -0.12642E-04   -0.26184E-04  1080   0.827E-02    0.149E-02
DAV:   9    -0.886371627244E+03   -0.49071E-05   -0.56672E-05   912   0.315E-02    0.896E-03
DAV:  10    -0.886371625911E+03    0.13329E-05   -0.13995E-05   672   0.206E-02
   1 F= -.88637163E+03 E0= -.88637163E+03  d E =-.128493E-55
```

```
  FREE ENERGIE OF THE ION-ELECTRON SYSTEM (eV)
  ---------------------------------------------------
  free  energy   TOTEN  =      -886.37162591 eV

  energy  without entropy=     -886.37162591  energy(sigma->0) =     -886.37162591
 POSITION                                       TOTAL-FORCE (eV/Angst)
 -----------------------------------------------------------------------------------
      6.10971     -1.23727      1.57556         0.124911      0.216220      0.020134
      6.06405     -1.21969      7.88816         0.003128     -0.009301      0.000378
     -0.01380     -4.98753      1.57815        -0.001196     -0.017416      0.000783
     -0.06901     -4.98753      7.89075         0.000293     -0.014576     -0.000139
      6.11925     -8.75538      1.57556        -0.001723     -0.017317      0.000291
      6.06405     -8.75538      7.88816         0.001095     -0.014919     -0.000390
     -0.04140    -10.08384      4.73445         0.031644      0.019067     -0.025232
     -0.09661    -10.08384     11.04705         0.003763      0.004149      0.015558
     -0.04140     -2.54816      4.73445        -0.002380      0.014030      0.003940
     -0.09661     -2.54816     11.04705        -0.006712      0.011732     -0.004079
      6.09165     -6.31600      4.73186         0.001938      0.006534      0.002470
      6.03644     -6.31600     11.04446         0.002151      0.006342     -0.001299
      1.39094    -10.46672      2.69744        -0.022608     -0.012408      0.026786
      1.33574    -10.46672      9.01004         0.001424      0.002463      0.013091
      1.39094     -2.93103      2.69744         0.002538      0.004488      0.013318
      1.33574     -2.93103      9.01004         0.001332      0.004692      0.015774
      7.52400     -6.69887      2.69485         0.001565      0.004684      0.015648
      7.46879     -6.69887      9.00745         0.000853      0.005123      0.016638
     -1.41855    -10.46672      0.45885         0.005399     -0.011841     -0.013386
     -1.47375    -10.46672      6.77145        -0.004035      0.000790     -0.012893
     -1.41855     -2.93103      0.45885        -0.000477      0.004130     -0.015292
     -1.47375     -2.93103      6.77145        -0.000689      0.004466     -0.015678
      4.71451     -6.69887      0.45626        -0.002333      0.004868     -0.015453
      4.65930     -6.69887      6.76886        -0.000926      0.004830     -0.016303
      4.68690     -0.83682      3.61256        -0.014996     -0.021205     -0.014784
      4.63170     -0.83682      9.92516        -0.003797     -0.005024     -0.016723
     -1.44615     -4.60466      3.61515        -0.001010     -0.003911     -0.015276
     -1.50136     -4.60466      9.92775        -0.000974     -0.003316     -0.013788
      4.68690     -8.37250      3.61256        -0.000548     -0.002803     -0.015062
      4.63170     -8.37250      9.92516        -0.001206     -0.002864     -0.014101
      7.49639     -0.83682      5.85115        -0.000004     -0.005309      0.015767
      7.44119     -0.83682     12.16375        -0.026852     -0.015230      0.041134
      1.36334     -4.60466      5.85374         0.000941     -0.003764      0.014413
      1.30814     -4.60466     12.16634         0.002346     -0.004353      0.013749
      7.49639     -8.37250      5.85115         0.000932     -0.002826      0.014372
      7.44119     -8.37250     12.16375         0.000695     -0.002681      0.014616
      4.60283     -2.73659      0.63718        -0.118219     -0.124019     -0.062605
      4.54762     -2.73659      6.94978        -0.009370     -0.003945      0.005546
     -1.53022     -6.50443      0.63978        -0.006142     -0.000414      0.007060
     -1.58543     -6.50443      6.95237        -0.007206     -0.001079      0.007033
      4.60283    -10.27228      0.63718        -0.005684      0.000821      0.007788
      4.54762    -10.27228      6.94978        -0.007480     -0.001374      0.006690
      7.63567     -2.73659      2.51393         0.031067     -0.044743      0.011547
      7.58047     -2.73659      8.82653         0.008035     -0.002506     -0.006374
      1.50262     -6.50443      2.51652         0.006005     -0.000260     -0.007837
      1.44741     -6.50443      8.82912         0.007171     -0.001106     -0.006848
     -4.63043    -10.27228      2.51911         0.007221     -0.000931     -0.006830
     -4.68564    -10.27228      8.83171         0.007506     -0.001424     -0.006721
      1.47502     -8.56694      5.67282         0.006293      0.003786     -0.003397
      1.41981     -8.56694     11.98542         0.007978      0.003350     -0.007484
      1.47502     -1.03126      5.67282         0.007108      0.001541     -0.007036
      1.41981     -1.03126     11.98542         0.010577      0.004567     -0.004948
      7.60807     -4.79910      5.67023         0.007710      0.001957     -0.006834
      7.55286     -4.79910     11.98283         0.009171      0.002437     -0.006603
     -1.55783     -8.56694      3.79607        -0.011741      0.002655      0.007133
     -1.61303     -8.56694     10.10867        -0.010423      0.004356      0.004702
     10.70828     -1.03126      3.79089        -0.007306      0.001217      0.006774
     10.65307     -1.03126     10.10349        -0.005613      0.000427      0.008189
      4.57523     -4.79910      3.79348        -0.011386      0.003222      0.006289
      4.52002     -4.79910     10.10608        -0.009752      0.003919      0.005781
 -----------------------------------------------------------------------------------
    total drift:                               -0.000377      0.000577      0.000117
```

## Frequencies at the wave vectors that the supercell holds, in THz

(0.000, 0.333, −0.333): 0.87 1.01 1.03 1.25 1.63 1.76 1.79 1.87 2.08 2.28 2.38 2.48 3.00 3.10 3.21 3.39 3.58 3.78 3.95 4.01 4.12 4.47 5.46 5.89 7.30 7.51 9.53 9.68 9.89 10.75

(0.500, −0.333, 0.333): 1.10 1.10 1.38 1.38 1.68 1.68 2.19 2.19 2.36 2.36 2.58 2.58 2.92 2.92 3.26 3.26 3.41 3.41 4.08 4.08 4.39 4.39 5.62 5.62 7.66 7.66 9.76 9.76 10.02 10.02

(0.500, 0.000, 0.000): 1.12 1.12 1.24 1.24 1.75 1.75 2.11 2.11 2.21 2.21 2.51 2.51 2.97 2.97 3.25 3.25 3.53 3.53 4.13 4.13 4.39 4.39 5.65 5.65 7.98 7.98 9.68 9.68 10.08 10.08

Further known sources of error: the phonons' missing dipole–dipole term.
